# Inelastic neutron scattering: Mg3Ga2B4O12, polymorph S17

The nominal charges in Mg3Ga2B4O12 are Mg +2, Ga +3, B +3 and O -2.

Inelastic neutron scattering of polymorph S17: peaks of a powder's coherent one-phonon spectrum at 20 K, from the learned potential's phonons, averaged over Q from 2 to 10 1/Å
A peak is a bin, 1.29 meV wide, that stands over three combined standard errors above the dip between it and any higher one. The search starts after the first bin that lies wholly above 0.1 THz, and at most the ten highest are listed.
| Energy (meV) | THz | S (fm² per meV and atom) | Standard error of S over ten batches of directions |
| --- | --- | --- | --- |
| 9.7 | 2.34 | 0.0382 | ±0.0019 |
| 17.5 | 4.22 | 0.0633 | ±0.0021 |
| 22.6 | 5.47 | 0.0761 | ±0.0015 |
| 29.1 | 7.03 | 0.0594 | ±0.0014 |
| 36.8 | 8.91 | 0.0476 | ±0.0008 |
| 44.6 | 10.78 | 0.0365 | ±0.0005 |
| 51.1 | 12.35 | 0.0326 | ±0.0007 |
| 64.0 | 15.47 | 0.0305 | ±0.0007 |
| 66.6 | 16.10 | 0.0227 | ±0.0004 |
| 71.8 | 17.35 | 0.0260 | ±0.0006 |

Limits and warnings
The bars cover the sampling alone. Incoherent scattering, absorption, scattering by several phonons and the modes' widths are left out, as is which Q and E an instrument can reach.
In S17 76% of the rms force at 600 K isn't harmonic, so its values at that temperature and above are rough.
No separate long-range electric term is added to the phonons, so the splitting of longitudinal from transverse optical modes is missing at Γ and rough near it.
Neutrons are strongly absorbed by natural B, and that absorption is left out.

Wall time and hardware
The phonons, the pair distributions and the neutron spectra together, in the learned potential, for S17 (63 atoms in the cell): 162 s on one H100 and 20 CPU cores, both shared with up to five other calculations.
